# HSE06 under pressure for S1: Ta4Se3O19

Its self-consistent runs, the preliminary ones and those for corrections included. Energies and band edges depend on the cutoff and k-points, and different programs and functionals share no zero. A gap that is reported also takes in k-points off these meshes
| Program | Functional | Cutoff (eV) | Cell | Å³/atom | k-points | Energy (eV) | Band edges on its mesh (eV) | Pressure (GPa) | Largest force (eV/Å) |
| --- | --- | --- | --- | --- | --- | --- | --- | --- | --- |
| Our DFT code | r2scan+rvv10 (spin) | 500 | Ta4Se3O19 | 13.686 | 61 | −66994.39835 | 5.1610 7.9423 | −0.223 | 0.0020 |
| Our DFT code | r2scan+rvv10 (spin) | 500 | Ta4Se3O19 | 13.824 | 61 | −66994.38096 | 5.0308 7.8088 | −0.939 | 0.0008 |
| Our DFT code | r2scan+rvv10 (spin) | 500 | Ta4Se3O19 | 13.824 | 61 | −66994.37699 | 5.0362 7.8432 | −0.974 | 0.0017 |
| Our DFT code | r2scan+rvv10 (spin) | 500 | Ta4Se3O19 | 13.824 | 61 | −66994.37684 | 5.0472 7.8319 | −1.032 | 0.0009 |
| Our DFT code | r2scan+rvv10 (spin) | 500 | Ta4Se3O19 | 13.686 | 61 | −66994.38707 | 5.1448 7.9254 | −0.066 | 0.0028 |
| Our DFT code | r2scan+rvv10 (spin) | 500 | Ta4Se3O19 | 13.686 | 61 | −66994.38962 | 5.1450 7.9272 | −0.120 | 0.0012 |
| Our DFT code | r2scan+rvv10 (spin) | 500 | Ta4Se3O19 | 13.686 | 61 | −66994.38783 | 5.1563 7.9376 | −0.268 | 0.0012 |
| Our DFT code | r2scan+rvv10 (spin) | 500 | Ta4Se3O19 | 13.415 | 61 | −66994.37619 | 5.4205 8.1839 | 1.226 | 0.0011 |
| Our DFT code | r2scan+rvv10 (spin) | 500 | Ta4Se3O19 | 13.962 | 61 | −66994.35602 | 4.9063 7.7067 | −1.669 | 0.0017 |
| Our DFT code | hse06 (spin) | 500 | Ta4Se3O19 | 13.686 | 10 | −66918.13730 | 4.4855 8.7393 |  |  |
| Our DFT code | r2scan+rvv10 (spin) | 500 | Ta4Se3O19 | 13.415 | 61 | −66994.37619 | 5.4205 8.1839 |  |  |
| Our DFT code | r2scan+rvv10 (spin) | 500 | Ta4Se3O19 | 13.686 | 61 | −66994.39835 | 5.1609 7.9422 |  |  |
| Our DFT code | r2scan+rvv10 (spin) | 500 | Ta4Se3O19 | 13.962 | 61 | −66994.35602 | 4.9062 7.7067 |  |  |
| Our DFT code | hse06 (spin) | 500 | Ta4Se3O19 | 13.415 | 10 | −66918.05149 | 4.7500 8.9944 |  |  |
| Our DFT code | hse06 (spin) | 500 | Ta4Se3O19 | 13.686 | 10 | −66918.16329 | 4.4941 8.7494 |  |  |
| Our DFT code | hse06 (spin) | 500 | Ta4Se3O19 | 13.962 | 10 | −66918.20564 | 4.2425 8.5072 |  |  |
